# The study of a defect in HSE06 for F1-1: Ba12Mg7Be2As6Cl24

Its self-consistent runs, the preliminary ones and those for corrections included. Energies and band edges depend on the cutoff and k-points, and different programs and functionals share no zero. A gap that is reported also takes in k-points off these meshes
| Program | Functional | Cutoff (eV) | Cell | Å³/atom | k-points | Energy (eV) | Band edges on its mesh (eV) | Pressure (GPa) | Largest force (eV/Å) |
| --- | --- | --- | --- | --- | --- | --- | --- | --- | --- |
| Our DFT code | r2scan+rvv10 | 500 | Ba12Mg7Be2As6Cl24 | 28.406 | 6 | −140497.12375 | 5.6374 7.7148 | 0.040 | 0.0304 |
| Our DFT code | r2scan+rvv10 | 500 | Ba12Mg7Be2As6Cl24 | 28.422 | 6 | −140497.12495 | 5.6303 7.7082 | 0.000 | 0.0018 |
| Our DFT code | r2scan+rvv10 | 500 | Ba12Mg7Be2As6Cl24 | 28.422 | 18 | −140497.12853 | 5.6301 7.7079 | 0.001 | 0.0043 |
| Our DFT code | r2scan (the frozen core as stored) | 500 | Ba12Mg7Be2As6Cl24 | 28.422 | 6 | −140549.49560 | 5.6553 7.7602 | 0.677 | 0.0513 |
| Our DFT code | r2scan (the frozen core as stored) | 500 | Ba12Mg7Be2As6Cl24 | 28.422 | 18 | −140549.49907 | 5.6551 7.7599 | 0.677 | 0.0514 |
| Our DFT code | r2scan (the frozen core as stored) | 500 | Ba12Mg7Be2As6Cl24 | 28.422 | 18 | −140549.49907 | 5.6551 7.7599 |  |  |
| Our DFT code | hse06 (the frozen core as stored) | 500 | Ba12Mg7Be2As6Cl24 | 28.422 | 3 | −140276.94843 | 5.3815 7.8144 |  |  |
| Our DFT code | r2scan (the frozen core as stored) | 500 | Ba12Mg7Be2As6Cl24 | 28.422 | 10 | −140549.49892 | 5.6551 7.7601 | 0.677 | 0.0515 |
| VASP | r2scan | 330 | Ba12Mg7Be2As6Cl24 | 28.422 | 10 | −699.06289 |  | 1.004 | 0.0722 |
| VASP | r2scan+rvv10 | 330 | Ba12Mg7Be2As6Cl24 | 28.422 | 10 | −689.76642 |  | 0.405 | 0.0583 |
| Our DFT code | r2scan | 500 | Ba12Mg7Be2As6Cl24 | 28.422 | 6 | −140549.51369 | 5.6576 7.7629 | 0.688 | 0.0474 |
| Our DFT code | r2scan | 500 | Ba12Mg7Be2As6Cl24 | 28.422 | 18 | −140549.51715 | 5.6574 7.7627 | 0.688 | 0.0476 |
| Our DFT code | r2scan | 500 | Ba12Mg7Be2As6Cl24 | 28.422 | 6 | −140549.51369 | 5.6576 7.7629 |  |  |
| Our DFT code | r2scan | 500 | Ba12Mg7Be2As6Cl24 | 28.422 | 7 | −140549.51706 | 5.6574 7.8111 |  |  |

Its other runs
| Program | Run | Functional | Cutoff or basis | Atoms | k-mesh | Charge | Energy (eV) | Levels round the gap (eV) |
| --- | --- | --- | --- | --- | --- | --- | --- | --- |
| VASP | supercell | pbesol | 300 eV | 102 | one point |  | −440.91931 | 1.971 2.205 4.208 4.254 |
| VASP | supercell | pbesol | 300 eV | 103 | one point | +2 | −448.52253 | 2.047 2.256 4.285 4.348 |
| VASP | supercell | pbesol | 300 eV | 103 | one point | +2 | −449.71548 | 1.799 2.049 4.165 4.179 |
| VASP | supercell | pbesol | 300 eV | 103 | one point |  | −440.71445 | 2.221 3.058 4.233 4.283 |
| VASP | supercell | pbesol | 300 eV | 103 | one point |  | −441.90134 | 2.220 3.464 4.163 4.377 |
| VASP | supercell | pbesol | 300 eV | 103 | one point | +1 | −445.63705 | 2.132 4.015 4.189 4.303; 1.886 2.142 4.236 4.302 |
| VASP | supercell | pbesol | 300 eV | 103 | one point | +1 | −445.73183 | 2.132 3.685 4.131 4.319; 1.875 2.140 4.148 4.295 |
| VASP | supercell | r2scan+rvv10 | 330 eV | 102 | one point |  | −1379.63274 | 1.815 2.086 4.442 4.510 |
| VASP | supercell | r2scan+rvv10 | 330 eV | 103 | one point | +2 | −1390.87600 | 1.613 1.895 4.396 4.430 |
| VASP | supercell | r2scan+rvv10 | 330 eV | 103 | one point |  | −1382.59826 | 2.113 3.611 4.427 4.673 |
| VASP | supercell | r2scan+rvv10 | 330 eV | 103 | one point | +1 | −1386.81949 | 2.032 3.596 4.441 4.629; 1.746 2.039 4.466 4.624 |
| VASP | supercell distorted for a carrier | pbesol | 300 eV | 103 | one point | +2 | −448.97197 | 1.642 1.864 3.363 3.945 |
| VASP | supercell distorted for a carrier | pbesol | 300 eV | 103 | one point | +2 | −449.22500 | 1.695 1.948 3.425 3.919 |
| VASP | supercell distorted for a carrier | pbesol | 300 eV | 103 | one point | +2 | −449.21348 | 1.697 1.950 3.412 3.914 |
| VASP | supercell distorted for a carrier | pbesol | 300 eV | 103 | one point | +2 | −449.21952 | 1.688 1.941 3.419 3.910 |
| VASP | supercell distorted for a carrier | r2scan+rvv10 | 330 eV | 103 | one point | +2 | −1390.31645 | 1.531 1.812 3.580 4.146 |
| VASP | supercell | pbesol | 300 eV | 103 | one point | +2 | −449.72002 | 1.810 2.074 4.174 4.193 |
| VASP | supercell | pbesol | 300 eV | 102 | one point |  | −440.87723 | 1.979 2.212 4.203 4.249 |
| VASP | supercell | hse06 | 330 eV | 103 | one point | +2 | −490.53920 | 1.308 1.612 4.484 4.510 |
| VASP | supercell | hse06 | 330 eV | 102 | one point |  | −481.87996 | 1.541 1.827 4.554 4.618 |
| VASP | supercell | hse06 | 330 eV | 103 | one point | +1 | −486.41273 | 1.769 3.459 4.536 4.730; 1.462 1.777 4.567 4.724 |
| VASP | supercell | hse06 | 330 eV | 103 | one point |  | −482.30408 | 1.859 3.432 4.539 4.780 |
| VASP | supercell | hse06 | 330 eV | 103 | one point | +1 | −486.34310 | 1.766 3.627 4.519 4.643; 1.429 1.774 4.553 4.637 |
